# Phonons of RbCl in DFT: Cs5K5Rb6Tl5Au6Cl18F9

Calculated with VASP (r²SCAN+rVV10) and phonopy.

## The displacements

| Run | Atom | Displacement (Å) | Energy above the undisplaced cell (meV) | Restoring force over displacement (eV/Å²) | Electronic steps |
| --- | --- | --- | --- | --- | --- |
| 1 | Cl 1 | −0.0000 0.0063 −0.0190 | 0.38 | 1.909 | 10 |
| 2 | Rb 14 | −0.0000 0.0063 −0.0190 | 0.41 | 2.031 | 9 |
| 3 | Cl 1 | 0.0000 −0.0063 0.0190 | 0.38 | 1.906 | 8 |
| 4 | Rb 14 | 0.0000 −0.0063 0.0190 | 0.41 | 2.035 | 10 |

## The run that the report quotes

```
DAV:   4    -0.339505436680E+03   -0.40242E-02   -0.16262E-02   336   0.341E-01    0.130E+00
DAV:   5    -0.339506156226E+03   -0.71955E-03   -0.10859E-03   360   0.100E-01    0.183E+00
DAV:   6    -0.339505905786E+03    0.25044E-03   -0.13831E-03   336   0.834E-02    0.257E-01
DAV:   7    -0.339505910369E+03   -0.45828E-05   -0.62180E-05   344   0.193E-02    0.182E-01
DAV:   8    -0.339505907481E+03    0.28882E-05   -0.19218E-05   376   0.139E-02    0.784E-02
DAV:   9    -0.339505905803E+03    0.16782E-05   -0.22232E-06   216   0.411E-03    0.447E-02
DAV:  10    -0.339505905407E+03    0.39510E-06   -0.15092E-06   216   0.331E-03
   1 F= -.33950591E+03 E0= -.33950591E+03  d E =-.201014E-27
```

```
  FREE ENERGIE OF THE ION-ELECTRON SYSTEM (eV)
  ---------------------------------------------------
  free  energy   TOTEN  =      -339.50590541 eV

  energy  without entropy=     -339.50590541  energy(sigma->0) =     -339.50590541
 POSITION                                       TOTAL-FORCE (eV/Angst)
 -----------------------------------------------------------------------------------
     -0.00000     -3.27673     -6.55345         0.000176     -0.000351      0.011118
      0.00000      0.00000     -3.27673         0.000254     -0.004103      0.001814
      6.55345     -3.27673     -6.55345         0.000789      0.000477     -0.000552
      3.27673     -3.27673     -3.27673        -0.000342     -0.000563      0.001871
      3.27673     -0.00000      0.00000        -0.000543     -0.000645     -0.000424
      6.55345     -3.27673      0.00000        -0.000336     -0.000522      0.001984
      3.27673     -6.55345     -6.55345         0.000884     -0.000914      0.000007
     -0.00000     -3.27673     -0.00000         0.000168     -0.000273      0.012420
      6.55345     -6.55345     -3.27673        -0.000736     -0.000398     -0.000427
      3.27673      0.00000     -6.55345         0.000793      0.000632     -0.000729
     -0.00000     -6.55345     -3.27673        -0.000060     -0.004124      0.001753
      6.55345      0.00000     -3.27673        -0.000397      0.000773     -0.000791
      3.27673     -6.55345      0.00000        -0.000526      0.000661     -0.000826
     -0.00000     -3.28305     -3.25775        -0.000146      0.012887     -0.038602
      0.00000      0.00000      0.00000         0.000039      0.002421      0.000492
      6.55345     -3.27673     -3.27673         0.002775      0.000231      0.001592
      3.27673     -3.27673      0.00000         0.002744      0.000255      0.001602
     -0.00000     -6.55345     -6.55345         0.000011      0.002346      0.000426
      6.55345      0.00000     -6.55345        -0.002858      0.000155      0.001379
      3.27673     -6.55345     -3.27673         0.001048     -0.000427     -0.000504
      0.00000     -0.00000     -6.55345         0.000027     -0.003243      0.003557
      6.55345     -6.55345      0.00000        -0.000895     -0.000826     -0.000792
      3.27673      0.00000     -3.27673        -0.000827     -0.000944     -0.000849
      0.00000     -6.55345     -0.00000        -0.000031     -0.003222      0.003667
      6.55345     -0.00000     -0.00000         0.000914     -0.000409     -0.000558
      3.27673     -3.27673     -6.55345        -0.002925      0.000123      0.001373
 -----------------------------------------------------------------------------------
    total drift:                                0.000217      0.000047     -0.000124
```

## Frequencies at the wave vectors that the supercell holds, in THz

(−0.385, −0.231, 0.077): 1.27 1.65 2.58 3.70 3.85 4.15

(−0.231, 0.462, −0.154): 1.69 2.12 2.74 3.50 3.80 4.25

Further known sources of error: the mesh of k-points or wave vectors.
